# Tests for magnetic moments: Cs2KZn6H12Au3N6O30

The nominal charges in Cs2KZn6H12Au3N6O30 are Cs +1, K +1, Zn +2, H +1, Au +1, N +5 and O -2.

Our DFT code, spin-polarised r²SCAN, polymorph F2 (state F2-1), seeded moments: parallel (some lines and columns)
Crystal: 60 atoms, lattice volume = 747.660 Å³
Starting moments: Σ|m| = 60 μB on 60 of 60 sites
SCF iter   1: F=-91753.362935 eV  dr2=1.96e2  M=4.504 μB ∫|m|=7.784 μB
SCF iter   2: F=-91878.294420 eV  dr2=3.55e1  M=0.000 μB ∫|m|=4.103 μB
SCF iter  10: F=-91893.872843 eV  dr2=3.36e-4  M=0.000 μB ∫|m|=0.158 μB
SCF iter  19: F=-91893.874061 eV  dr2=1.03e-9  M=0.000 μB ∫|m|=0.000 μB
SCF converged after 19 iterations
Magnetization: 0.0000 μB (189.0000 up, 189.0000 down)
Absolute magnetization: 0.0001 μB (∫|ρ↑−ρ↓|, with the PAW one-centre terms)
E sigma→0 (E₀):  -91893.874061 eV

Our DFT code, spin-polarised r²SCAN, polymorph F2 (state F2-1), seeded moments: opposed 1 (some lines and columns)
Crystal: 60 atoms, lattice volume = 747.660 Å³
Starting moments: Σ|m| = 60 μB on 60 of 60 sites
SCF iter   1: F=-91765.462035 eV  dr2=1.82e2  M=0.525 μB ∫|m|=11.900 μB
SCF iter   2: F=-91864.554760 eV  dr2=5.55e1  M=-0.000 μB ∫|m|=8.532 μB
SCF iter  11: F=-91893.873470 eV  dr2=3.96e-4  M=0.000 μB ∫|m|=0.101 μB
SCF iter  21: F=-91893.874061 eV  dr2=2.46e-10  M=0.000 μB ∫|m|=0.000 μB
SCF converged after 21 iterations
Magnetization: 0.0000 μB (189.0000 up, 189.0000 down)
Absolute magnetization: 0.0000 μB (∫|ρ↑−ρ↓|, with the PAW one-centre terms)
E sigma→0 (E₀):  -91893.874061 eV

Our DFT code, spin-polarised r²SCAN, polymorph F2 (state F2-1), seeded moments: opposed 2 (some lines and columns)
Crystal: 60 atoms, lattice volume = 747.660 Å³
Starting moments: Σ|m| = 60 μB on 60 of 60 sites
SCF iter   1: F=-91755.235148 eV  dr2=1.93e2  M=0.918 μB ∫|m|=11.422 μB
SCF iter   2: F=-91866.879110 eV  dr2=5.22e1  M=0.000 μB ∫|m|=7.629 μB
SCF iter  11: F=-91893.873414 eV  dr2=3.65e-4  M=0.000 μB ∫|m|=0.103 μB
SCF iter  21: F=-91893.874061 eV  dr2=2.62e-10  M=0.000 μB ∫|m|=0.000 μB
SCF converged after 21 iterations
Magnetization: 0.0000 μB (189.0000 up, 189.0000 down)
Absolute magnetization: 0.0001 μB (∫|ρ↑−ρ↓|, with the PAW one-centre terms)
E sigma→0 (E₀):  -91893.874061 eV

Our DFT code, spin-polarised r²SCAN, polymorph F3 (state F3-1), seeded moments: parallel (some lines and columns)
Crystal: 60 atoms, lattice volume = 754.663 Å³
Starting moments: Σ|m| = 60 μB on 60 of 60 sites
SCF iter   1: F=-91794.684849 eV  dr2=1.52e2  M=3.415 μB ∫|m|=6.800 μB
SCF iter   2: F=-91863.978046 eV  dr2=5.80e1  M=0.483 μB ∫|m|=4.177 μB
SCF iter  11: F=-91893.884278 eV  dr2=4.22e-4  M=0.000 μB ∫|m|=0.079 μB
SCF iter  20: F=-91893.884667 eV  dr2=4.16e-10  M=0.000 μB ∫|m|=0.000 μB
SCF converged after 20 iterations
Magnetization: 0.0000 μB (189.0000 up, 189.0000 down)
Absolute magnetization: 0.0000 μB (∫|ρ↑−ρ↓|, with the PAW one-centre terms)
E sigma→0 (E₀):  -91893.884667 eV

Our DFT code, spin-polarised r²SCAN, polymorph F3 (state F3-1), seeded moments: opposed 1 (some lines and columns)
Crystal: 60 atoms, lattice volume = 754.663 Å³
Starting moments: Σ|m| = 60 μB on 60 of 60 sites
SCF iter   1: F=-91809.724768 eV  dr2=1.35e2  M=-0.941 μB ∫|m|=10.877 μB
SCF iter   2: F=-91875.925503 eV  dr2=3.64e1  M=0.000 μB ∫|m|=8.362 μB
SCF iter  11: F=-91893.884334 eV  dr2=2.52e-4  M=0.000 μB ∫|m|=0.066 μB
SCF iter  21: F=-91893.884667 eV  dr2=1.23e-10  M=0.000 μB ∫|m|=0.000 μB
SCF converged after 21 iterations
Magnetization: 0.0000 μB (189.0000 up, 189.0000 down)
Absolute magnetization: 0.0000 μB (∫|ρ↑−ρ↓|, with the PAW one-centre terms)
E sigma→0 (E₀):  -91893.884667 eV

Our DFT code, spin-polarised r²SCAN, polymorph F3 (state F3-1), seeded moments: opposed 2 (some lines and columns)
Crystal: 60 atoms, lattice volume = 754.663 Å³
Starting moments: Σ|m| = 60 μB on 60 of 60 sites
SCF iter   1: F=-91817.712573 eV  dr2=1.28e2  M=-0.457 μB ∫|m|=9.355 μB
SCF iter   2: F=-91865.764731 eV  dr2=5.43e1  M=0.000 μB ∫|m|=7.397 μB
SCF iter  11: F=-91893.883672 eV  dr2=4.04e-4  M=0.000 μB ∫|m|=0.135 μB
SCF iter  21: F=-91893.884667 eV  dr2=2.20e-10  M=0.000 μB ∫|m|=0.000 μB
SCF converged after 21 iterations
Magnetization: 0.0000 μB (189.0000 up, 189.0000 down)
Absolute magnetization: 0.0001 μB (∫|ρ↑−ρ↓|, with the PAW one-centre terms)
E sigma→0 (E₀):  -91893.884667 eV

Our DFT code, spin-polarised r²SCAN, polymorph S113, seeded moments: parallel (some lines and columns)
Crystal: 60 atoms, lattice volume = 775.229 Å³
Starting moments: Σ|m| = 60 μB on 60 of 60 sites
SCF iter   1: F=-91787.171396 eV  dr2=1.60e2  M=3.500 μB ∫|m|=6.933 μB
SCF iter   2: F=-91878.380884 eV  dr2=3.48e1  M=0.000 μB ∫|m|=4.044 μB
SCF iter  10: F=-91893.533857 eV  dr2=4.17e-4  M=0.000 μB ∫|m|=0.169 μB
SCF iter  19: F=-91893.535263 eV  dr2=8.84e-10  M=0.000 μB ∫|m|=0.000 μB
SCF converged after 19 iterations
Magnetization: 0.0000 μB (189.0000 up, 189.0000 down)
Absolute magnetization: 0.0000 μB (∫|ρ↑−ρ↓|, with the PAW one-centre terms)
E sigma→0 (E₀):  -91893.535263 eV

Our DFT code, spin-polarised r²SCAN, polymorph S113, seeded moments: opposed 1 (some lines and columns)
Crystal: 60 atoms, lattice volume = 775.229 Å³
Starting moments: Σ|m| = 60 μB on 60 of 60 sites
SCF iter   1: F=-91790.058329 eV  dr2=1.55e2  M=0.798 μB ∫|m|=11.244 μB
SCF iter   2: F=-91861.939041 eV  dr2=5.97e1  M=0.000 μB ∫|m|=8.458 μB
SCF iter  12: F=-91893.535074 eV  dr2=1.69e-4  M=0.000 μB ∫|m|=0.050 μB
SCF iter  22: F=-91893.535263 eV  dr2=7.48e-11  M=0.000 μB ∫|m|=0.000 μB
SCF converged after 22 iterations
Magnetization: 0.0000 μB (189.0000 up, 189.0000 down)
Absolute magnetization: 0.0000 μB (∫|ρ↑−ρ↓|, with the PAW one-centre terms)
E sigma→0 (E₀):  -91893.535263 eV

Our DFT code, spin-polarised r²SCAN, polymorph S113, seeded moments: opposed 2 (some lines and columns)
Crystal: 60 atoms, lattice volume = 775.229 Å³
Starting moments: Σ|m| = 60 μB on 60 of 60 sites
SCF iter   1: F=-91795.038764 eV  dr2=1.50e2  M=0.574 μB ∫|m|=10.025 μB
SCF iter   2: F=-91860.937312 eV  dr2=6.13e1  M=0.067 μB ∫|m|=7.432 μB
SCF iter  11: F=-91893.532926 eV  dr2=1.37e-4  M=0.000 μB ∫|m|=0.239 μB
SCF iter  21: F=-91893.535263 eV  dr2=3.57e-10  M=0.000 μB ∫|m|=0.000 μB
SCF converged after 21 iterations
Magnetization: 0.0000 μB (189.0000 up, 189.0000 down)
Absolute magnetization: 0.0001 μB (∫|ρ↑−ρ↓|, with the PAW one-centre terms)
E sigma→0 (E₀):  -91893.535263 eV

Our DFT code, spin-polarised r²SCAN, polymorph S142, seeded moments: parallel (some lines and columns)
Crystal: 60 atoms, lattice volume = 796.240 Å³
Starting moments: Σ|m| = 60 μB on 60 of 60 sites
SCF iter   1: F=-91775.505387 eV  dr2=1.72e2  M=3.932 μB ∫|m|=7.214 μB
SCF iter   2: F=-91878.263657 eV  dr2=3.47e1  M=0.000 μB ∫|m|=4.108 μB
SCF iter  10: F=-91893.539759 eV  dr2=4.18e-4  M=0.000 μB ∫|m|=0.165 μB
SCF iter  19: F=-91893.541080 eV  dr2=9.44e-10  M=0.000 μB ∫|m|=0.000 μB
SCF converged after 19 iterations
Magnetization: 0.0000 μB (189.0000 up, 189.0000 down)
Absolute magnetization: 0.0000 μB (∫|ρ↑−ρ↓|, with the PAW one-centre terms)
E sigma→0 (E₀):  -91893.541080 eV

Our DFT code, spin-polarised r²SCAN, polymorph S142, seeded moments: opposed 1 (some lines and columns)
Crystal: 60 atoms, lattice volume = 796.240 Å³
Starting moments: Σ|m| = 60 μB on 60 of 60 sites
SCF iter   1: F=-91779.659567 eV  dr2=1.66e2  M=-1.889 μB ∫|m|=11.880 μB
SCF iter   2: F=-91876.258817 eV  dr2=3.53e1  M=0.000 μB ∫|m|=8.545 μB
SCF iter  11: F=-91893.540680 eV  dr2=2.46e-4  M=0.000 μB ∫|m|=0.078 μB
SCF iter  21: F=-91893.541080 eV  dr2=2.41e-10  M=0.000 μB ∫|m|=0.000 μB
SCF converged after 21 iterations
Magnetization: 0.0000 μB (189.0000 up, 189.0000 down)
Absolute magnetization: 0.0001 μB (∫|ρ↑−ρ↓|, with the PAW one-centre terms)
E sigma→0 (E₀):  -91893.541080 eV

Our DFT code, spin-polarised r²SCAN, polymorph S142, seeded moments: opposed 2 (some lines and columns)
Crystal: 60 atoms, lattice volume = 796.240 Å³
Starting moments: Σ|m| = 60 μB on 60 of 60 sites
SCF iter   1: F=-91780.825442 eV  dr2=1.65e2  M=-0.494 μB ∫|m|=10.698 μB
SCF iter   2: F=-91859.892497 eV  dr2=6.24e1  M=-0.001 μB ∫|m|=8.008 μB
SCF iter  12: F=-91893.540744 eV  dr2=1.92e-4  M=0.000 μB ∫|m|=0.075 μB
SCF iter  22: F=-91893.541080 eV  dr2=8.40e-11  M=0.000 μB ∫|m|=0.000 μB
SCF converged after 22 iterations
Magnetization: 0.0000 μB (189.0000 up, 189.0000 down)
Absolute magnetization: 0.0000 μB (∫|ρ↑−ρ↓|, with the PAW one-centre terms)
E sigma→0 (E₀):  -91893.541080 eV

Our DFT code, spin-polarised r²SCAN, polymorph S159, seeded moments: parallel (some lines and columns)
Crystal: 60 atoms, lattice volume = 788.048 Å³
Starting moments: Σ|m| = 60 μB on 60 of 60 sites
SCF iter   1: F=-91764.118310 eV  dr2=1.84e2  M=3.999 μB ∫|m|=7.400 μB
SCF iter   2: F=-91878.674713 eV  dr2=3.43e1  M=0.000 μB ∫|m|=4.059 μB
SCF iter  10: F=-91893.492714 eV  dr2=4.24e-4  M=0.000 μB ∫|m|=0.171 μB
SCF iter  19: F=-91893.494166 eV  dr2=1.08e-9  M=0.000 μB ∫|m|=0.000 μB
SCF converged after 19 iterations
Magnetization: 0.0000 μB (189.0000 up, 189.0000 down)
Absolute magnetization: 0.0001 μB (∫|ρ↑−ρ↓|, with the PAW one-centre terms)
E sigma→0 (E₀):  -91893.494166 eV

Our DFT code, spin-polarised r²SCAN, polymorph S159, seeded moments: opposed 1 (some lines and columns)
Crystal: 60 atoms, lattice volume = 788.048 Å³
Starting moments: Σ|m| = 60 μB on 60 of 60 sites
SCF iter   1: F=-91767.869470 eV  dr2=1.78e2  M=0.992 μB ∫|m|=11.541 μB
SCF iter   2: F=-91863.129891 eV  dr2=5.72e1  M=0.002 μB ∫|m|=8.328 μB
SCF iter  12: F=-91893.493962 eV  dr2=1.82e-4  M=0.000 μB ∫|m|=0.055 μB
SCF iter  22: F=-91893.494166 eV  dr2=5.24e-11  M=0.000 μB ∫|m|=0.000 μB
SCF converged after 22 iterations
Magnetization: 0.0000 μB (189.0000 up, 189.0000 down)
Absolute magnetization: 0.0000 μB (∫|ρ↑−ρ↓|, with the PAW one-centre terms)
E sigma→0 (E₀):  -91893.494166 eV

Our DFT code, spin-polarised r²SCAN, polymorph S159, seeded moments: opposed 2 (some lines and columns)
Crystal: 60 atoms, lattice volume = 788.048 Å³
Starting moments: Σ|m| = 60 μB on 60 of 60 sites
SCF iter   1: F=-91770.619671 eV  dr2=1.76e2  M=-0.254 μB ∫|m|=10.560 μB
SCF iter   2: F=-91858.942509 eV  dr2=6.16e1  M=-0.272 μB ∫|m|=7.666 μB
SCF iter  11: F=-91893.493369 eV  dr2=3.56e-4  M=0.000 μB ∫|m|=0.113 μB
SCF iter  21: F=-91893.494166 eV  dr2=2.73e-10  M=0.000 μB ∫|m|=0.000 μB
SCF converged after 21 iterations
Magnetization: 0.0000 μB (189.0000 up, 189.0000 down)
Absolute magnetization: 0.0001 μB (∫|ρ↑−ρ↓|, with the PAW one-centre terms)
E sigma→0 (E₀):  -91893.494166 eV

Our DFT code, spin-polarised r²SCAN, polymorph S16, seeded moments: parallel (some lines and columns)
Crystal: 60 atoms, lattice volume = 743.407 Å³
Starting moments: Σ|m| = 60 μB on 60 of 60 sites
SCF iter   1: F=-91773.492417 eV  dr2=1.74e2  M=4.500 μB ∫|m|=7.640 μB
SCF iter   2: F=-91858.723501 eV  dr2=6.21e1  M=1.156 μB ∫|m|=4.440 μB
SCF iter  11: F=-91893.789377 eV  dr2=4.66e-4  M=0.000 μB ∫|m|=0.089 μB
SCF iter  20: F=-91893.789831 eV  dr2=2.50e-10  M=0.000 μB ∫|m|=0.000 μB
SCF converged after 20 iterations
Magnetization: 0.0000 μB (189.0000 up, 189.0000 down)
Absolute magnetization: 0.0000 μB (∫|ρ↑−ρ↓|, with the PAW one-centre terms)
E sigma→0 (E₀):  -91893.789831 eV

Our DFT code, spin-polarised r²SCAN, polymorph S16, seeded moments: opposed 1 (some lines and columns)
Crystal: 60 atoms, lattice volume = 743.407 Å³
Starting moments: Σ|m| = 60 μB on 60 of 60 sites
SCF iter   1: F=-91781.109812 eV  dr2=1.65e2  M=-1.860 μB ∫|m|=11.644 μB
SCF iter   2: F=-91875.934319 eV  dr2=3.63e1  M=0.000 μB ∫|m|=8.269 μB
SCF iter  11: F=-91893.789467 eV  dr2=2.36e-4  M=0.000 μB ∫|m|=0.068 μB
SCF iter  21: F=-91893.789831 eV  dr2=1.75e-10  M=0.000 μB ∫|m|=0.000 μB
SCF converged after 21 iterations
Magnetization: 0.0000 μB (189.0000 up, 189.0000 down)
Absolute magnetization: 0.0000 μB (∫|ρ↑−ρ↓|, with the PAW one-centre terms)
E sigma→0 (E₀):  -91893.789831 eV

Our DFT code, spin-polarised r²SCAN, polymorph S16, seeded moments: opposed 2 (some lines and columns)
Crystal: 60 atoms, lattice volume = 743.407 Å³
Starting moments: Σ|m| = 60 μB on 60 of 60 sites
SCF iter   1: F=-91778.716093 eV  dr2=1.67e2  M=-0.769 μB ∫|m|=10.266 μB
SCF iter   2: F=-91858.231253 eV  dr2=6.54e1  M=-0.007 μB ∫|m|=7.457 μB
SCF iter  12: F=-91893.789488 eV  dr2=1.72e-4  M=0.000 μB ∫|m|=0.074 μB
SCF iter  22: F=-91893.789831 eV  dr2=9.04e-11  M=0.000 μB ∫|m|=0.000 μB
SCF converged after 22 iterations
Magnetization: 0.0000 μB (189.0000 up, 189.0000 down)
Absolute magnetization: 0.0000 μB (∫|ρ↑−ρ↓|, with the PAW one-centre terms)
E sigma→0 (E₀):  -91893.789831 eV

Our DFT code, spin-polarised r²SCAN, polymorph S218, seeded moments: parallel (some lines and columns)
Crystal: 60 atoms, lattice volume = 798.569 Å³
Starting moments: Σ|m| = 60 μB on 60 of 60 sites
SCF iter   1: F=-91787.665284 eV  dr2=1.59e2  M=3.514 μB ∫|m|=6.982 μB
SCF iter   2: F=-91867.568331 eV  dr2=5.05e1  M=0.499 μB ∫|m|=4.202 μB
SCF iter  10: F=-91893.453244 eV  dr2=1.09e-3  M=0.000 μB ∫|m|=0.179 μB
SCF iter  19: F=-91893.454907 eV  dr2=1.83e-9  M=0.000 μB ∫|m|=0.000 μB
SCF converged after 19 iterations
Magnetization: 0.0000 μB (189.0000 up, 189.0000 down)
Absolute magnetization: 0.0001 μB (∫|ρ↑−ρ↓|, with the PAW one-centre terms)
E sigma→0 (E₀):  -91893.454907 eV

Our DFT code, spin-polarised r²SCAN, polymorph S218, seeded moments: opposed 1 (some lines and columns)
Crystal: 60 atoms, lattice volume = 798.569 Å³
Starting moments: Σ|m| = 60 μB on 60 of 60 sites
SCF iter   1: F=-91794.690428 eV  dr2=1.50e2  M=-1.575 μB ∫|m|=11.607 μB
SCF iter   2: F=-91864.179668 eV  dr2=5.52e1  M=-0.000 μB ∫|m|=8.641 μB
SCF iter  12: F=-91893.454702 eV  dr2=1.54e-4  M=0.000 μB ∫|m|=0.055 μB
SCF iter  22: F=-91893.454907 eV  dr2=5.20e-11  M=0.000 μB ∫|m|=0.000 μB
SCF converged after 22 iterations
Magnetization: 0.0000 μB (189.0000 up, 189.0000 down)
Absolute magnetization: 0.0000 μB (∫|ρ↑−ρ↓|, with the PAW one-centre terms)
E sigma→0 (E₀):  -91893.454907 eV

Our DFT code, spin-polarised r²SCAN, polymorph S218, seeded moments: opposed 2 (some lines and columns)
Crystal: 60 atoms, lattice volume = 798.569 Å³
Starting moments: Σ|m| = 60 μB on 60 of 60 sites
SCF iter   1: F=-91797.756526 eV  dr2=1.47e2  M=0.485 μB ∫|m|=9.794 μB
SCF iter   2: F=-91864.161578 eV  dr2=5.57e1  M=0.000 μB ∫|m|=7.583 μB
SCF iter  11: F=-91893.454175 eV  dr2=4.16e-4  M=0.000 μB ∫|m|=0.107 μB
SCF iter  21: F=-91893.454907 eV  dr2=2.60e-10  M=0.000 μB ∫|m|=0.000 μB
SCF converged after 21 iterations
Magnetization: 0.0000 μB (189.0000 up, 189.0000 down)
Absolute magnetization: 0.0001 μB (∫|ρ↑−ρ↓|, with the PAW one-centre terms)
E sigma→0 (E₀):  -91893.454907 eV

Our DFT code, spin-polarised r²SCAN, polymorph S22, seeded moments: parallel (some lines and columns)
Crystal: 60 atoms, lattice volume = 744.170 Å³
Starting moments: Σ|m| = 60 μB on 60 of 60 sites
SCF iter   1: F=-91787.674042 eV  dr2=1.59e2  M=3.988 μB ∫|m|=7.386 μB
SCF iter   2: F=-91878.102757 eV  dr2=3.53e1  M=0.000 μB ∫|m|=4.077 μB
SCF iter  10: F=-91893.810238 eV  dr2=3.33e-4  M=0.000 μB ∫|m|=0.162 μB
SCF iter  19: F=-91893.811508 eV  dr2=9.99e-10  M=0.000 μB ∫|m|=0.000 μB
SCF converged after 19 iterations
Magnetization: 0.0000 μB (189.0000 up, 189.0000 down)
Absolute magnetization: 0.0000 μB (∫|ρ↑−ρ↓|, with the PAW one-centre terms)
E sigma→0 (E₀):  -91893.811508 eV

Our DFT code, spin-polarised r²SCAN, polymorph S22, seeded moments: opposed 1 (some lines and columns)
Crystal: 60 atoms, lattice volume = 744.170 Å³
Starting moments: Σ|m| = 60 μB on 60 of 60 sites
SCF iter   1: F=-91794.187945 eV  dr2=1.50e2  M=0.234 μB ∫|m|=11.214 μB
SCF iter   2: F=-91862.204554 eV  dr2=5.90e1  M=0.000 μB ∫|m|=8.332 μB
SCF iter  12: F=-91893.811316 eV  dr2=1.60e-4  M=0.000 μB ∫|m|=0.052 μB
SCF iter  22: F=-91893.811508 eV  dr2=7.01e-11  M=0.000 μB ∫|m|=0.000 μB
SCF converged after 22 iterations
Magnetization: 0.0000 μB (189.0000 up, 189.0000 down)
Absolute magnetization: 0.0000 μB (∫|ρ↑−ρ↓|, with the PAW one-centre terms)
E sigma→0 (E₀):  -91893.811508 eV

Our DFT code, spin-polarised r²SCAN, polymorph S22, seeded moments: opposed 2 (some lines and columns)
Crystal: 60 atoms, lattice volume = 744.170 Å³
Starting moments: Σ|m| = 60 μB on 60 of 60 sites
SCF iter   1: F=-91803.725328 eV  dr2=1.41e2  M=-0.287 μB ∫|m|=10.313 μB
SCF iter   2: F=-91876.374814 eV  dr2=3.58e1  M=0.000 μB ∫|m|=7.498 μB
SCF iter  11: F=-91893.811189 eV  dr2=2.29e-4  M=0.000 μB ∫|m|=0.065 μB
SCF iter  21: F=-91893.811508 eV  dr2=1.42e-10  M=0.000 μB ∫|m|=0.000 μB
SCF converged after 21 iterations
Magnetization: 0.0000 μB (189.0000 up, 189.0000 down)
Absolute magnetization: 0.0000 μB (∫|ρ↑−ρ↓|, with the PAW one-centre terms)
E sigma→0 (E₀):  -91893.811508 eV

Our DFT code, spin-polarised r²SCAN, polymorph S23, seeded moments: parallel (some lines and columns)
Crystal: 60 atoms, lattice volume = 753.513 Å³
Starting moments: Σ|m| = 60 μB on 60 of 60 sites
SCF iter   1: F=-91744.756414 eV  dr2=2.05e2  M=4.932 μB ∫|m|=8.071 μB
SCF iter   2: F=-91878.303782 eV  dr2=3.50e1  M=0.000 μB ∫|m|=4.119 μB
SCF iter  10: F=-91893.911969 eV  dr2=2.96e-4  M=0.000 μB ∫|m|=0.148 μB
SCF iter  19: F=-91893.913051 eV  dr2=6.35e-10  M=0.000 μB ∫|m|=0.000 μB
SCF converged after 19 iterations
Magnetization: 0.0000 μB (189.0000 up, 189.0000 down)
Absolute magnetization: 0.0001 μB (∫|ρ↑−ρ↓|, with the PAW one-centre terms)
E sigma→0 (E₀):  -91893.913051 eV

Our DFT code, spin-polarised r²SCAN, polymorph S23, seeded moments: opposed 1 (some lines and columns)
Crystal: 60 atoms, lattice volume = 753.513 Å³
Starting moments: Σ|m| = 60 μB on 60 of 60 sites
SCF iter   1: F=-91750.517713 eV  dr2=1.97e2  M=-0.573 μB ∫|m|=11.627 μB
SCF iter   2: F=-91864.535076 eV  dr2=5.44e1  M=0.000 μB ∫|m|=8.675 μB
SCF iter  12: F=-91893.912923 eV  dr2=8.29e-5  M=0.000 μB ∫|m|=0.042 μB
SCF iter  22: F=-91893.913051 eV  dr2=6.26e-11  M=0.000 μB ∫|m|=0.000 μB
SCF converged after 22 iterations
Magnetization: 0.0000 μB (189.0000 up, 189.0000 down)
Absolute magnetization: 0.0000 μB (∫|ρ↑−ρ↓|, with the PAW one-centre terms)
E sigma→0 (E₀):  -91893.913051 eV

Our DFT code, spin-polarised r²SCAN, polymorph S23, seeded moments: opposed 2 (some lines and columns)
Crystal: 60 atoms, lattice volume = 753.513 Å³
Starting moments: Σ|m| = 60 μB on 60 of 60 sites
SCF iter   1: F=-91745.504944 eV  dr2=2.03e2  M=-1.160 μB ∫|m|=10.887 μB
SCF iter   2: F=-91858.285348 eV  dr2=6.38e1  M=-0.100 μB ∫|m|=7.797 μB
SCF iter  12: F=-91893.912605 eV  dr2=2.08e-4  M=0.000 μB ∫|m|=0.088 μB
SCF iter  22: F=-91893.913051 eV  dr2=8.48e-11  M=0.000 μB ∫|m|=0.000 μB
SCF converged after 22 iterations
Magnetization: 0.0000 μB (189.0000 up, 189.0000 down)
Absolute magnetization: 0.0000 μB (∫|ρ↑−ρ↓|, with the PAW one-centre terms)
E sigma→0 (E₀):  -91893.913051 eV

Our DFT code, spin-polarised r²SCAN, polymorph S26, seeded moments: parallel (some lines and columns)
Crystal: 60 atoms, lattice volume = 751.193 Å³
Starting moments: Σ|m| = 60 μB on 60 of 60 sites
SCF iter   1: F=-91748.442058 eV  dr2=2.01e2  M=4.972 μB ∫|m|=8.093 μB
SCF iter   2: F=-91878.221997 eV  dr2=3.52e1  M=0.000 μB ∫|m|=4.125 μB
SCF iter  10: F=-91893.879991 eV  dr2=3.49e-4  M=0.000 μB ∫|m|=0.152 μB
SCF iter  19: F=-91893.881133 eV  dr2=7.15e-10  M=0.000 μB ∫|m|=0.000 μB
SCF converged after 19 iterations
Magnetization: 0.0000 μB (189.0000 up, 189.0000 down)
Absolute magnetization: 0.0001 μB (∫|ρ↑−ρ↓|, with the PAW one-centre terms)
E sigma→0 (E₀):  -91893.881133 eV

Our DFT code, spin-polarised r²SCAN, polymorph S26, seeded moments: opposed 1 (some lines and columns)
Crystal: 60 atoms, lattice volume = 751.193 Å³
Starting moments: Σ|m| = 60 μB on 60 of 60 sites
SCF iter   1: F=-91755.890359 eV  dr2=1.91e2  M=-0.748 μB ∫|m|=11.669 μB
SCF iter   2: F=-91861.912744 eV  dr2=5.87e1  M=0.000 μB ∫|m|=8.733 μB
SCF iter  12: F=-91893.880988 eV  dr2=1.05e-4  M=0.000 μB ∫|m|=0.044 μB
SCF iter  22: F=-91893.881133 eV  dr2=8.24e-11  M=0.000 μB ∫|m|=0.000 μB
SCF converged after 22 iterations
Magnetization: 0.0000 μB (189.0000 up, 189.0000 down)
Absolute magnetization: 0.0000 μB (∫|ρ↑−ρ↓|, with the PAW one-centre terms)
E sigma→0 (E₀):  -91893.881133 eV

Our DFT code, spin-polarised r²SCAN, polymorph S26, seeded moments: opposed 2 (some lines and columns)
Crystal: 60 atoms, lattice volume = 751.193 Å³
Starting moments: Σ|m| = 60 μB on 60 of 60 sites
SCF iter   1: F=-91753.245441 eV  dr2=1.94e2  M=1.869 μB ∫|m|=10.855 μB
SCF iter   2: F=-91859.379386 eV  dr2=6.29e1  M=0.000 μB ∫|m|=7.548 μB
SCF iter  12: F=-91893.880791 eV  dr2=2.14e-4  M=0.000 μB ∫|m|=0.072 μB
SCF iter  22: F=-91893.881133 eV  dr2=1.08e-10  M=0.000 μB ∫|m|=0.000 μB
SCF converged after 22 iterations
Magnetization: 0.0000 μB (189.0000 up, 189.0000 down)
Absolute magnetization: 0.0000 μB (∫|ρ↑−ρ↓|, with the PAW one-centre terms)
E sigma→0 (E₀):  -91893.881133 eV

Our DFT code, spin-polarised r²SCAN, polymorph S34, seeded moments: parallel (some lines and columns)
Crystal: 60 atoms, lattice volume = 751.721 Å³
Starting moments: Σ|m| = 60 μB on 60 of 60 sites
SCF iter   1: F=-91746.245127 eV  dr2=2.05e2  M=4.951 μB ∫|m|=8.042 μB
SCF iter   2: F=-91877.917350 eV  dr2=3.56e1  M=0.000 μB ∫|m|=4.115 μB
SCF iter  10: F=-91893.833309 eV  dr2=3.20e-4  M=0.000 μB ∫|m|=0.147 μB
SCF iter  19: F=-91893.834389 eV  dr2=8.99e-10  M=0.000 μB ∫|m|=0.000 μB
SCF converged after 19 iterations
Magnetization: 0.0000 μB (189.0000 up, 189.0000 down)
Absolute magnetization: 0.0000 μB (∫|ρ↑−ρ↓|, with the PAW one-centre terms)
E sigma→0 (E₀):  -91893.834389 eV

Our DFT code, spin-polarised r²SCAN, polymorph S34, seeded moments: opposed 1 (some lines and columns)
Crystal: 60 atoms, lattice volume = 751.721 Å³
Starting moments: Σ|m| = 60 μB on 60 of 60 sites
SCF iter   1: F=-91740.918235 eV  dr2=2.08e2  M=1.103 μB ∫|m|=11.908 μB
SCF iter   2: F=-91863.012635 eV  dr2=5.72e1  M=0.000 μB ∫|m|=8.582 μB
SCF iter  11: F=-91893.833740 eV  dr2=3.90e-4  M=0.000 μB ∫|m|=0.111 μB
SCF iter  21: F=-91893.834389 eV  dr2=2.46e-10  M=0.000 μB ∫|m|=0.000 μB
SCF converged after 21 iterations
Magnetization: 0.0000 μB (189.0000 up, 189.0000 down)
Absolute magnetization: 0.0001 μB (∫|ρ↑−ρ↓|, with the PAW one-centre terms)
E sigma→0 (E₀):  -91893.834389 eV

Our DFT code, spin-polarised r²SCAN, polymorph S34, seeded moments: opposed 2 (some lines and columns)
Crystal: 60 atoms, lattice volume = 751.721 Å³
Starting moments: Σ|m| = 60 μB on 60 of 60 sites
SCF iter   1: F=-91747.860628 eV  dr2=2.01e2  M=-1.082 μB ∫|m|=10.945 μB
SCF iter   2: F=-91858.834221 eV  dr2=6.15e1  M=-0.416 μB ∫|m|=7.572 μB
SCF iter  12: F=-91893.834233 eV  dr2=1.05e-4  M=0.000 μB ∫|m|=0.048 μB
SCF iter  22: F=-91893.834389 eV  dr2=7.29e-11  M=0.000 μB ∫|m|=0.000 μB
SCF converged after 22 iterations
Magnetization: 0.0000 μB (189.0000 up, 189.0000 down)
Absolute magnetization: 0.0000 μB (∫|ρ↑−ρ↓|, with the PAW one-centre terms)
E sigma→0 (E₀):  -91893.834389 eV
